# Phonons of PbCl2 in DFT: PtPb3Cl10

Calculated with VASP (r²SCAN+rVV10) and phonopy.

## The displacements

| Run | Atom | Displacement (Å) | Energy above the undisplaced cell (meV) | Restoring force over displacement (eV/Å²) | Electronic steps |
| --- | --- | --- | --- | --- | --- |
| 1 | Cl 1 | 0.0128 0.0153 0.0000 | 0.59 | 2.528 | 10 |
| 2 | Cl 1 | −0.0128 0.0000 0.0153 | 0.95 | 2.221 | 10 |
| 3 | Cl 17 | 0.0128 0.0153 0.0000 | 0.94 | 3.630 | 10 |
| 4 | Cl 17 | −0.0128 0.0000 0.0153 | −0.71 | 2.935 | 10 |
| 5 | Pb 33 | 0.0128 0.0153 0.0000 | 0.68 | 3.166 | 9 |
| 6 | Pb 33 | −0.0128 0.0000 0.0153 | 0.23 | 3.547 | 10 |
| 7 | Cl 1 | −0.0128 −0.0153 0.0000 | 0.43 | 2.464 | 10 |
| 8 | Cl 1 | 0.0128 0.0000 −0.0153 | −0.05 | 2.223 | 9 |
| 9 | Cl 17 | −0.0128 −0.0153 0.0000 | 0.52 | 3.563 | 9 |
| 10 | Cl 17 | 0.0128 0.0000 −0.0153 | 1.91 | 3.018 | 10 |
| 11 | Pb 33 | −0.0128 −0.0153 0.0000 | 0.61 | 3.187 | 10 |
| 12 | Pb 33 | 0.0128 0.0000 −0.0153 | 1.18 | 3.488 | 10 |

## The run that the report quotes

```
DAV:   4    -0.114281821805E+04    0.23247E-03   -0.12310E-02  1000   0.761E-01    0.180E-01
DAV:   5    -0.114281838391E+04   -0.16586E-03   -0.15160E-03   920   0.162E-01    0.103E-01
DAV:   6    -0.114281844902E+04   -0.65114E-04   -0.23674E-04   952   0.975E-02    0.391E-02
DAV:   7    -0.114281846030E+04   -0.11281E-04   -0.47606E-05   872   0.459E-02    0.117E-02
DAV:   8    -0.114281846246E+04   -0.21572E-05   -0.49009E-06   472   0.119E-02    0.602E-03
DAV:   9    -0.114281846392E+04   -0.14567E-05   -0.23075E-06   400   0.125E-02    0.108E-03
DAV:  10    -0.114281846432E+04   -0.40277E-06   -0.16303E-06   368   0.870E-03
   1 F= -.11428185E+04 E0= -.11428185E+04  d E =-.107953-102
```

```
  FREE ENERGIE OF THE ION-ELECTRON SYSTEM (eV)
  ---------------------------------------------------
  free  energy   TOTEN  =     -1142.81846432 eV

  energy  without entropy=    -1142.81846432  energy(sigma->0) =    -1142.81846432
 POSITION                                       TOTAL-FORCE (eV/Angst)
 -----------------------------------------------------------------------------------
     -3.94003      7.91566      5.99110        -0.008358      0.001807     -0.039694
     -3.94003      3.39243      5.99110        -0.004422      0.005989     -0.028973
    -11.50636      7.91566      5.99110        -0.006175      0.000284     -0.036950
     -3.94003     12.43890      5.99110        -0.006485      0.000497     -0.038025
     -3.62630      5.65405      3.05911         0.005198     -0.000843      0.036105
      3.94003     10.17728      3.05911         0.005219      0.001088      0.038615
     -3.62630     14.70052      3.05911         0.006512     -0.000972      0.036836
     -3.62630     10.17728      3.05911         0.007121      0.000444      0.036071
     -0.15687      7.91566      7.58421         0.005586      0.010794      0.035005
     -7.72319     12.43890      7.58421        -0.008291     -0.000739      0.037624
     -7.72319      7.91566      7.58421        -0.004497     -0.003479      0.037458
     -7.72319      3.39243      7.58421        -0.004149      0.003544      0.036455
      0.15687     14.70052      1.46600         0.011423     -0.002264     -0.032678
      0.15687     10.17728      1.46600         0.002673      0.003377     -0.036596
      0.15687      5.65405      1.46600         0.009232     -0.000168     -0.041083
     -7.40946     10.17728      1.46600         0.013417      0.006700     -0.037640
     -2.69463      5.66939      8.36925        -0.056891     -0.060527      0.066456
    -10.27379     10.17728      8.36925        -0.015033     -0.000100      0.072557
    -10.27379      5.65405      8.36925        -0.015315      0.000495      0.070955
     -2.70746     10.17728      8.36925        -0.017432      0.002416      0.068351
     -4.85887      7.91566      0.68096         0.016995      0.000701     -0.071573
      2.70746     12.43890      0.68096         0.015959     -0.000689     -0.070627
      2.70746      7.91566      0.68096         0.012950      0.000339     -0.069966
     -4.85887     12.43890      0.68096         0.027207      0.012535     -0.077603
     -6.49062      5.65405      5.20606        -0.016413     -0.000813     -0.068965
      1.07570     10.17728      5.20606        -0.016158      0.000961     -0.071554
     -6.49062     14.70052      5.20606        -0.015911     -0.000643     -0.071912
     -6.49062     10.17728      5.20606        -0.016163      0.000683     -0.071060
     -1.07570      7.91566      3.84415         0.016510      0.000590      0.070751
     -1.07570      3.39243      3.84415         0.016468     -0.001313      0.070846
     -8.64203      7.91566      3.84415         0.017152     -0.000832      0.078185
     -1.07570     12.43890      3.84415         0.015534     -0.000306      0.067577
     -5.58597      7.91566      3.64868        -0.003691     -0.000186      0.027373
     -5.58597      3.39243      3.64868        -0.002224      0.000287      0.025235
      1.98036      7.91566      3.64868        -0.002240      0.000388      0.028543
     -5.58597     12.43890      3.64868        -0.004186     -0.000075      0.030236
     -1.98036      5.65405      5.40153         0.005150      0.002569     -0.030822
     -9.54669     10.17728      5.40153         0.004302     -0.001999     -0.031192
     -1.98036     14.70052      5.40153         0.002461      0.002451     -0.028784
     -1.98036     10.17728      5.40153         0.002179     -0.002284     -0.025799
     -1.80281      7.91566      0.87642        -0.004902     -0.000768     -0.027363
     -1.80281      3.39243      0.87642        -0.004033     -0.003012     -0.026873
      5.76352      7.91566      0.87642         0.001594      0.014574     -0.017674
     -1.80281     12.43890      0.87642        -0.000252      0.009615     -0.032061
     -5.76352      5.65405      8.17379         0.007746      0.002779      0.029823
    -13.32985     10.17728      8.17379        -0.001544     -0.006028      0.028082
     -5.76352     14.70052      8.17379         0.000454      0.001670      0.028887
     -5.76352     10.17728      8.17379         0.005723      0.000462      0.027441
 -----------------------------------------------------------------------------------
    total drift:                               -0.000419     -0.000042     -0.000827
```

## Frequencies at the wave vectors that the supercell holds, in THz

(0.250, 0.500, 0.500): 0.86 0.86 1.07 1.07 1.30 1.30 1.43 1.43 2.06 2.06 2.13 2.13 2.67 2.67 3.13 3.13 3.55 3.55 3.56 3.56 3.94 3.94 4.32 4.32 4.84 4.84 5.09 5.09 5.38 5.38 5.76 5.76 6.23 6.23 6.42 6.42

(0.500, 0.000, 0.000): 1.11 1.11 1.14 1.14 1.34 1.34 1.57 1.57 2.30 2.30 2.32 2.32 2.97 2.97 3.00 3.00 3.76 3.76 3.83 3.83 4.05 4.05 4.44 4.44 4.44 4.44 4.55 4.55 4.95 4.95 5.45 5.45 6.24 6.24 6.44 6.44
